# Charges and bonding: LiAgH2O2, polymorph S3

Calculated with VASP (r²SCAN+rVV10, r²SCAN and HSE06).

The nominal charges in LiAgH2O2 are Li +1, Ag +1, H +1 and O -2.

Charges and bonding of LiAgH2O2 in polymorph S3
Structure: S3 (P21/c), 24 atoms
Method: Bader basins of the density in r²SCAN with rVV10, by critic2

Bader charges (e) and basin volumes (Å³), as each element's mean (± is the change with lighter settings and to HSE06, and at least 0.01)
Li: +0.89 ± 0.01, nominal charge +1, volume 3.0
Ag: +0.50 ± 0.01, nominal charge +1, volume 19.3
H: +0.61 ± 0.02, nominal charge +1, volume 1.9
O: -1.30 ± 0.02, nominal charge -2, volume 15.6
Nominal charges are assumed with the formula, for every polymorph alike, and need not be this structure's oxidation states

Hirshfeld charges (e), as each element's mean
Li +0.15, Ag +0.31, H +0.10, O -0.33

Least density on the line between neighbours (e/Å³), as a mean, with their mean distance and the ELF there
H–O: 2.41 at 0.97 Å, ELF 0.97
Ag–O: 0.59 at 2.11 Å, ELF 0.16
Li–O: 0.21 at 1.94 Å, ELF 0.02
Ag–Ag: 0.13 at 3.13 Å, ELF 0.10
Li–Li: 0.08 at 2.54 Å, ELF 0.03

Range of the smooth density's electrostatic energy at the nuclei, among each element's sites (eV; not core levels: no exchange, correlation or one-centre terms)
Li 0.00, Ag 0.00, H 0.34, O 0.29

Wall time and hardware
Rough PBE steps, only to start the orbitals (for the charges), in VASP at 600 eV, 24 atoms of S3 (P21/c), 33 k-points, 94 bands: 84 s on 16 CPU cores (AMD EPYC)
r²SCAN+rVV10, self-consistent (for the charges), in VASP at 600 eV, 24 atoms of S3 (P21/c), 33 k-points, 94 bands: 149 s on 16 CPU cores (AMD EPYC)
r²SCAN+rVV10, ELF of converged orbitals (for the charges), in VASP at 600 eV, 24 atoms of S3 (P21/c), 33 k-points, 96 bands: 6 s on 16 CPU cores (AMD EPYC)
Rough PBE steps, only to start the orbitals (for the charges' error bars), in VASP at 500 eV, 24 atoms of S3 (P21/c), 8 k-points, 94 bands: 21 s on 16 CPU cores (AMD EPYC)
r²SCAN, self-consistent (for the charges' error bars), in VASP at 500 eV, 24 atoms of S3 (P21/c), 8 k-points, 94 bands: 37 s on 16 CPU cores (AMD EPYC)
HSE06, self-consistent from converged r²SCAN orbitals (for the charges' error bars), in VASP at 500 eV, 24 atoms of S3 (P21/c), 8 k-points, 80 bands: 627 s on 16 CPU cores (AMD EPYC)
Bader basins in critic2, 24 atoms of S3 (P21/c), grid 96×108×120: 3.2 s with 16 CPU threads (AMD EPYC)
Hirshfeld charges in critic2, 24 atoms of S3 (P21/c), grid 96×108×120: 17.5 s with 16 CPU threads (AMD EPYC)
